# The study of a defect in HSE06 for S1: ZnSb12O19

Its self-consistent runs, the preliminary ones and those for corrections included. Energies and band edges depend on the program, functional, cutoff and k-points. A gap that is reported also takes in k-points off these meshes. Identical rows are listed once. VASP's pressures are less well converged than its energies
| Program | Functional | Cutoff (eV) | Cell | Å³/atom | k-points | Energy (eV) | Band edges on its mesh (eV) | Pressure (GPa) | Largest force (eV/Å) |
| --- | --- | --- | --- | --- | --- | --- | --- | --- | --- |
| Our DFT code | r2scan+rvv10 | 500 | Zn2Sb24O38 | 16.831 | 7 | −184165.92221 | 6.9575 9.8748 | −0.552 | 0.1358 |
| Our DFT code | r2scan+rvv10 | 500 | Zn2Sb24O38 | 16.768 | 7 | −184165.93376 | 7.0127 9.9368 | −0.000 | 0.0044 |
| Our DFT code | r2scan+rvv10 | 500 | Zn2Sb24O38 | 16.768 | 23 | −184165.93378 | 7.0170 9.9386 | −0.000 | 0.0043 |
| Our DFT code | r2scan (the frozen core as stored) | 500 | Zn2Sb24O38 | 16.768 | 7 | −184225.54245 | 7.0291 9.9975 | 1.070 | 0.0550 |
| Our DFT code | r2scan (the frozen core as stored) | 500 | Zn2Sb24O38 | 16.768 | 23 | −184225.54248 | 7.0333 9.9983 | 1.070 | 0.0550 |
| Our DFT code | r2scan (the frozen core as stored) | 500 | Zn2Sb24O38 | 16.768 | 23 | −184225.54248 | 7.0333 9.9983 |  |  |
| Our DFT code | hse06 (the frozen core as stored) | 500 | Zn2Sb24O38 | 16.768 | 4 | −183904.69237 | 6.5994 10.2507 |  |  |
| Our DFT code | r2scan (the frozen core as stored) | 500 | Zn2Sb24O38 | 16.768 | 10 | −184225.54242 | 7.0291 9.9841 | 1.070 | 0.0551 |
| VASP | r2scan | 420 | Zn2Sb24O38 | 16.768 | 10 | −952.58873 |  | −0.761 | 0.1094 |
| VASP | r2scan+rvv10 | 420 | Zn2Sb24O38 | 16.768 | 10 | −940.96966 |  | −1.633 | 0.1736 |
| Our DFT code | r2scan | 500 | Zn2Sb24O38 | 16.768 | 7 | −184225.59279 | 7.0296 9.9970 | 1.066 | 0.0565 |
| Our DFT code | r2scan | 500 | Zn2Sb24O38 | 16.768 | 23 | −184225.59281 | 7.0339 9.9977 | 1.066 | 0.0565 |
| Our DFT code | r2scan | 500 | Zn2Sb24O38 | 16.768 | 7 | −184225.59279 | 7.0296 9.9970 |  |  |
| Our DFT code | r2scan | 500 | Zn2Sb24O38 | 16.768 | 10 | −184225.59266 | 7.0296 9.9977 |  |  |

Its other runs
| Program | Run | Functional | Cutoff or basis | Atoms | k-mesh | Charge | Energy (eV) | Levels round the gap (eV) |
| --- | --- | --- | --- | --- | --- | --- | --- | --- |
| VASP | supercell | pbesol | 300 eV | 64 | one point |  | −394.42604 | 4.328 4.414 7.088 7.224 |
| VASP | supercell | pbesol | 300 eV | 65 | one point | -2 | −389.26446 | 4.557 4.757 7.175 7.344 |
| VASP | supercell | pbesol | 300 eV | 65 | one point | -2 | −388.98012 | 4.707 5.068 7.176 7.289 |
| VASP | supercell | pbesol | 300 eV | 65 | one point |  | −400.56489 | 4.419 4.525 6.723 7.281 |
| VASP | supercell | pbesol | 300 eV | 65 | one point |  | −400.39459 | 4.433 4.493 6.657 7.239 |
| VASP | supercell | pbesol | 300 eV | 65 | one point |  | −398.20207 | 4.499 4.530 7.209 7.260 |
| VASP | supercell | pbesol | 300 eV | 65 | one point |  | −400.18987 | 4.434 4.507 6.510 7.331 |
| VASP | supercell | pbesol | 300 eV | 65 | one point |  | −398.11698 | 4.524 4.561 7.176 7.221 |
| VASP | supercell | pbesol | 300 eV | 65 | one point | -1 | −394.27666 | 4.494 4.806 7.268 7.382; 4.439 4.509 5.286 7.292 |
| VASP | supercell | pbesol | 300 eV | 65 | one point | -1 | −394.44117 | 4.494 5.447 7.278 7.334; 4.425 4.504 5.863 7.288 |
| VASP | supercell | r2scan+rvv10 | 420 eV | 64 | one point |  | −940.96349 | 3.947 4.040 7.109 7.298 |
| VASP | supercell | r2scan+rvv10 | 420 eV | 65 | one point | -2 | −936.86068 | 4.168 4.445 7.257 7.377 |
| VASP | supercell | r2scan+rvv10 | 420 eV | 65 | one point |  | −947.82430 | 4.066 4.155 6.920 7.323 |
| VASP | supercell | r2scan+rvv10 | 420 eV | 65 | one point | -1 | −941.76751 | 4.125 5.122 7.332 7.400; 4.084 4.136 5.989 7.343 |
| VASP | supercell distorted for a carrier | pbesol | 300 eV | 65 | one point | -2 | −388.77265 | 4.537 5.744 7.226 7.362 |
| VASP | supercell distorted for a carrier | pbesol | 300 eV | 65 | one point | -2 | −388.75028 | 4.530 5.795 7.245 7.362 |
| VASP | supercell distorted for a carrier | pbesol | 300 eV | 65 | one point | -2 | −388.75140 | 4.822 5.501 7.176 7.318 |
| VASP | supercell distorted for a carrier | pbesol | 300 eV | 65 | one point | -2 | −388.76585 | 4.534 5.765 7.240 7.360 |
| VASP | supercell distorted for a carrier | r2scan+rvv10 | 420 eV | 65 | one point | -2 | −936.31986 | 4.170 5.617 7.309 7.404 |
| VASP | supercell | pbesol | 300 eV | 65 | one point | -2 | −389.27338 | 4.527 4.838 7.210 7.363 |
| VASP | supercell | pbesol | 300 eV | 64 | one point |  | −394.42541 | 4.327 4.411 7.098 7.223 |
| VASP | supercell | hse06 | 420 eV | 65 | one point |  | −481.53411 | 3.575 3.659 7.213 7.559 |
| VASP | supercell | hse06 | 420 eV | 65 | one point | -1 | −475.33143 | 3.627 4.681 7.558 7.633; 3.601 3.641 6.248 7.571 |
| VASP | supercell | hse06 | 420 eV | 64 | one point |  | −473.71661 | 3.462 3.548 7.371 7.539 |
| VASP | supercell | hse06 | 420 eV | 65 | one point | -2 | −470.43575 | 3.660 3.963 7.491 7.612 |
| VASP | supercell | hse06 | 420 eV | 65 | one point | -1 | −475.27076 | 3.613 3.812 7.571 7.678; 3.548 3.639 5.444 7.604 |

Further known sources of error: forms, sites, paths or phases that the search missed.
